# Thermoelectric transport: Be3V3Cu2IO12, polymorph S7

The bands are VASP's, in r²SCAN, with a Hubbard U where the polymorph has one.

The nominal charges in Be3V3Cu2IO12 are Be +2, V +5, Cu +2, I -1 and O -2.

Flat bands
The holes and the electrons of S7 have a mass over 30, so a band's Seebeck coefficient doesn't apply to them.

Spins
U − J is 3.4 eV on Cu d, as fixed by matching HSE06's moment in this compound. The moments were started parallel, as in the lowest of the calculated orders that fit this cell, and the cell ended with 4.0 μB. That state is kept at every temperature. That parts the two spins' edges by 99 meV for holes and over 1.2 eV for electrons. Once heat disorders the moments both spins would count alike, which can double a band's effective density of states and add up to (k/e) ln 2 to the size of its Seebeck coefficient.

No power factor or zT
Neither is given for holes and electrons, since their scattering wasn't calculated.
